# Inelastic neutron scattering: K3AgSe2O6, polymorph S39

The nominal charges in K3AgSe2O6 are K +1, Ag +1, Se +4 and O -2.

Inelastic neutron scattering of polymorph S39: peaks of a powder's coherent one-phonon spectrum at 20 K, from the learned potential's phonons, averaged over Q from 2 to 10 1/Å
A peak is a bin, 1.32 meV wide, that stands over three combined standard errors above the dip between it and any higher one. The search starts after the first bin that lies wholly above 0.1 THz, and at most the ten highest are listed.
| Energy (meV) | THz | S (fm² per meV and atom) | Standard error of S over ten batches of directions |
| --- | --- | --- | --- |
| 5.9 | 1.43 | 0.2239 | ±0.0049 |
| 11.2 | 2.71 | 0.2052 | ±0.0010 |
| 19.1 | 4.61 | 0.0971 | ±0.0009 |
| 32.2 | 7.80 | 0.0199 | ±0.0005 |
| 46.7 | 11.30 | 0.0661 | ±0.0007 |
| 50.7 | 12.25 | 0.0419 | ±0.0008 |
| 55.9 | 13.53 | 0.0223 | ±0.0003 |
| 61.2 | 14.80 | 0.0111 | ±0.0005 |
| 96.7 | 23.39 | 0.0176 | ±0.0003 |
| 104.6 | 25.30 | 0.0241 | ±0.0004 |

Limits and warnings
The bars cover the sampling alone. Incoherent scattering, absorption, scattering by several phonons and the modes' widths are left out, as is which Q and E an instrument can reach.
With the force constants interpolated between the supercell's own wave vectors, S39 has imaginary modes down to 0.29i THz, which are left out of any sum that meets them. At q = (1/8, 0, 1/2) in the conventional cell's reciprocal axes, interpolation gives 0.29i THz, and a supercell that holds that wave vector gives 0.49 THz. So that mode is an artefact of the interpolation.
In S39 48% of the rms force at 300 K isn't harmonic, so its values at that temperature and above are rough.
No separate long-range electric term is added to the phonons, so the splitting of longitudinal from transverse optical modes is missing at Γ and rough near it.

Wall time and hardware
The phonons, the pair distributions and the neutron spectra together, in the learned potential, for S39 (36 atoms in the cell): 16 s on one H100 and 20 CPU cores, both shared with up to five other calculations.
